# A search for hops corrected by DFT for F3-1: Th4Sc2Pd2O13

Its self-consistent runs
| Program | Functional | Cutoff (eV) | Cell | Å³/atom | k-points | Energy (eV) | Pressure (GPa) | Largest force (eV/Å) |
| --- | --- | --- | --- | --- | --- | --- | --- | --- |
| VASP | r2scan+rvv10 (charge +1) | 600 | Pd6Sc6Th12O39H1 | 13.116 | 1 | −1535.64269 | −1.334 | 0.3346 |
| VASP | r2scan+rvv10 (charge +1) | 600 | Pd6Sc6Th12O39H1 | 13.116 | 1 | −1535.67761 | −1.232 | 0.0780 |
| VASP | r2scan+rvv10 (charge +1) | 600 | Pd6Sc6Th12O39H1 | 13.116 | 1 | −1535.59757 | −1.597 | 1.9402 |
| VASP | r2scan+rvv10 (charge +1) | 600 | Pd6Sc6Th12O39H1 | 13.116 | 1 | −1535.66223 | −1.550 | 0.5966 |
| VASP | r2scan+rvv10 (charge +1) | 600 | Pd6Sc6Th12O39H1 | 13.116 | 1 | −1535.50104 | −1.615 | 0.2995 |
| VASP | r2scan+rvv10 (charge +1) | 600 | Pd6Sc6Th12O39H1 | 13.116 | 1 | −1535.53554 | −1.480 | 0.1029 |
| VASP | r2scan+rvv10 (charge +1) | 600 | Pd6Sc6Th12O39H1 | 13.116 | 1 | −1535.38598 | −1.687 | 1.8726 |
| VASP | r2scan+rvv10 (charge +1) | 600 | Pd6Sc6Th12O39H1 | 13.116 | 1 | −1535.45310 | −1.579 | 0.1504 |
| VASP | r2scan+rvv10 (charge +1) | 600 | Pd6Sc6Th12O39H1 | 13.116 | 1 | −1535.05332 | −0.971 | 0.4479 |
| VASP | r2scan+rvv10 (charge +1) | 600 | Pd6Sc6Th12O39H1 | 13.116 | 1 | −1535.09105 | −1.028 | 0.6766 |
| VASP | r2scan+rvv10 (charge +1) | 600 | Pd6Sc6Th12O39H1 | 13.116 | 1 | −1535.25206 | −1.390 | 0.8586 |
| VASP | r2scan+rvv10 (charge +1) | 600 | Pd6Sc6Th12O39H1 | 13.116 | 1 | −1535.28754 | −1.298 | 0.0605 |
| VASP | r2scan+rvv10 (charge +1) | 600 | Pd6Sc6Th12O39H1 | 13.116 | 1 | −1535.30224 | −1.307 | 0.4452 |
